# A search under pressure: TbNd2Zr3

DFT here is VASP in r²SCAN+rVV10.

S63 at 2 GPa, as DFT relaxed it:
Cmcm; a 3.312, b 37.766, c 5.188, α 90.0, β 90.0, γ 90.0
Tb 4c 0.000 0.628 0.250
Nd 4c 0.000 0.726 0.250
Nd 4c 0.500 0.678 0.750
Zr 4c 0.000 0.523 0.750
Zr 4c 0.500 0.593 0.750
Zr 4c 0.000 0.951 0.750
Tb has 13 neighbours at 3.31–3.69 Å; Nd has 12 neighbours at 3.21–3.69 Å; Zr has 11 or 12 neighbours at 3.08–3.42 Å.

VASP's OSZICAR for S63 at 2 GPa, and the stress from its OUTCAR, to which the script adds a correction for the finite basis (the Pulay stress):
       N       E                     dE             d eps       ncg     rms          rms(c)
DAV:   1    -0.463605442437E+03   -0.46361E+03   -0.46353E+02 11668   0.465E+01    0.293E+01
DAV:   2    -0.105000568231E+04   -0.58640E+03   -0.11783E+04 11788   0.126E+02    0.680E+01
DAV:   3    -0.291226884112E+03    0.75878E+03   -0.30536E+03 11576   0.130E+02    0.232E+01
DAV:   4    -0.315809789387E+03   -0.24583E+02   -0.61959E+02 10160   0.665E+01    0.146E+01
DAV:   5    -0.316749922287E+03   -0.94013E+00   -0.13665E+02 11296   0.252E+01    0.429E+00
DAV:   6    -0.323649535547E+03   -0.68996E+01   -0.50388E+01 11172   0.162E+01    0.375E+00
DAV:   7    -0.324081526559E+03   -0.43199E+00   -0.65375E+00 10824   0.722E+00    0.318E+00
DAV:   8    -0.324150512537E+03   -0.68986E-01   -0.10897E+00 11240   0.285E+00    0.316E+00
DAV:   9    -0.324141464483E+03    0.90481E-02   -0.15063E-01 10784   0.107E+00    0.279E+00
DAV:  10    -0.324109720883E+03    0.31744E-01   -0.15598E-01 11000   0.164E+00    0.174E+00
DAV:  11    -0.324123936611E+03   -0.14216E-01   -0.75506E-02 11272   0.994E-01    0.134E+00
DAV:  12    -0.324078138744E+03    0.45798E-01   -0.87641E-02 10176   0.779E-01    0.849E-01
DAV:  13    -0.324078784811E+03   -0.64607E-03   -0.39014E-02 10776   0.543E-01    0.483E-01
DAV:  14    -0.324079856176E+03   -0.10714E-02   -0.46336E-03 10816   0.220E-01    0.367E-01
DAV:  15    -0.324082687184E+03   -0.28310E-02   -0.81642E-03  9976   0.237E-01    0.294E-01
DAV:  16    -0.324078983502E+03    0.37037E-02   -0.47916E-03 10264   0.205E-01    0.144E-01
DAV:  17    -0.324078704472E+03    0.27903E-03   -0.18614E-03 10336   0.136E-01    0.847E-02
DAV:  18    -0.324078833631E+03   -0.12916E-03   -0.23493E-04 10576   0.589E-02    0.860E-02
DAV:  19    -0.324078567642E+03    0.26599E-03   -0.89101E-04  9632   0.653E-02    0.529E-02
DAV:  20    -0.324078582662E+03   -0.15020E-04   -0.25277E-04  9936   0.568E-02    0.251E-02
DAV:  21    -0.324078583383E+03   -0.72084E-06   -0.47188E-05 10184   0.280E-02    0.166E-02
DAV:  22    -0.324078582607E+03    0.77640E-06   -0.12718E-05  6472   0.117E-02
   1 F= -.32407858E+03 E0= -.32404557E+03  d E =-.660259E-01
  in kB      16.69416    17.11779    15.76003     0.00000     0.00000     0.00000
  external pressure =       16.52 kB  Pullay stress =        0.00 kB

S1 at 2 GPa, as DFT relaxed it:
Pbcm; a 23.636, b 5.456, c 5.150, α 90.0, β 90.0, γ 90.0
Tb 4d 0.253 0.471 0.750
Nd 4d 0.052 0.504 0.750
Nd 4d 0.152 0.996 0.750
Zr 4d 0.534 0.075 0.250
Zr 4d 0.333 0.575 0.250
Zr 4d 0.603 0.579 0.250
Tb has 11 neighbours at 3.12–3.74 Å; Nd has 12 neighbours at 3.50–3.78 Å; Zr has 11 or 12 neighbours at 3.10–3.53 Å.

VASP's OSZICAR for S1 at 2 GPa, and the stress from its OUTCAR, to which the script adds a correction for the finite basis (the Pulay stress):
       N       E                     dE             d eps       ncg     rms          rms(c)
DAV:   1    -0.752569010104E+03   -0.75257E+03   -0.15245E+02 16365   0.273E+01    0.375E+01
DAV:   2    -0.318642929687E+04   -0.24339E+04   -0.29791E+04 17025   0.152E+02    0.112E+02
DAV:   3    -0.592060398424E+03    0.25944E+04   -0.70580E+03 16785   0.157E+02    0.392E+01
DAV:   4    -0.636040261591E+03   -0.43980E+02   -0.21478E+03 13545   0.917E+01    0.276E+01
DAV:   5    -0.625627180753E+03    0.10413E+02   -0.19468E+02 15585   0.308E+01    0.128E+01
DAV:   6    -0.641964876213E+03   -0.16338E+02   -0.18744E+02 18045   0.172E+01    0.901E+00
DAV:   7    -0.647927321475E+03   -0.59624E+01   -0.84958E+01 13965   0.167E+01    0.605E+00
DAV:   8    -0.649173223147E+03   -0.12459E+01   -0.14233E+01 16275   0.642E+00    0.451E+00
DAV:   9    -0.648988229582E+03    0.18499E+00   -0.17537E+00 14085   0.229E+00    0.381E+00
DAV:  10    -0.648735793739E+03    0.25244E+00   -0.48444E-01 16080   0.157E+00    0.223E+00
DAV:  11    -0.648698059212E+03    0.37735E-01   -0.17414E-01 15210   0.115E+00    0.151E+00
DAV:  12    -0.648604650315E+03    0.93409E-01   -0.23524E-01 14775   0.942E-01    0.883E-01
DAV:  13    -0.648613432161E+03   -0.87818E-02   -0.43461E-02 15690   0.557E-01    0.600E-01
DAV:  14    -0.648609682516E+03    0.37496E-02   -0.21353E-02 14865   0.329E-01    0.384E-01
DAV:  15    -0.648619698788E+03   -0.10016E-01   -0.27449E-02 16395   0.301E-01    0.421E-01
DAV:  16    -0.648617628840E+03    0.20699E-02   -0.67129E-03 14460   0.192E-01    0.357E-01
DAV:  17    -0.648614423887E+03    0.32050E-02   -0.28848E-03 14640   0.137E-01    0.291E-01
DAV:  18    -0.648611056303E+03    0.33676E-02   -0.28642E-03 14580   0.109E-01    0.167E-01
DAV:  19    -0.648610261147E+03    0.79516E-03   -0.26675E-03 15630   0.892E-02    0.118E-01
DAV:  20    -0.648610504357E+03   -0.24321E-03   -0.65339E-04 12705   0.560E-02    0.814E-02
DAV:  21    -0.648610343274E+03    0.16108E-03   -0.30762E-04 13350   0.347E-02    0.421E-02
DAV:  22    -0.648610360292E+03   -0.17018E-04   -0.76595E-05 12120   0.194E-02    0.215E-02
DAV:  23    -0.648610358766E+03    0.15266E-05   -0.86197E-06  8490   0.884E-03
   1 F= -.64861036E+03 E0= -.64855097E+03  d E =-.118769E+00
  in kB      16.44343    15.84670    15.81330     0.00000     0.00000     0.00000
  external pressure =       16.03 kB  Pullay stress =        0.00 kB

S194 at 2 GPa, as DFT relaxed it:
P1; a 6.173, b 8.405, c 18.957, α 94.0, β 92.7, γ 95.2
Tb 0.526 0.025 0.878
Tb 0.257 0.756 0.267
Tb 0.011 0.009 0.781
Tb 0.344 0.342 0.780
Tb 0.926 0.424 0.267
Tb 0.678 0.676 0.780
Nd 0.225 0.724 0.070
Nd 0.742 0.739 0.166
Nd 0.042 0.041 0.975
Nd 0.558 0.057 0.066
Nd 0.074 0.073 0.165
Nd 0.374 0.375 0.975
Nd 0.860 0.359 0.880
Nd 0.591 0.089 0.265
Nd 0.892 0.390 0.070
Nd 0.407 0.408 0.166
Nd 0.711 0.708 0.975
Nd 0.194 0.693 0.880
Zr 0.959 0.958 0.477
Zr 0.103 0.102 0.338
Zr 0.499 0.998 0.709
Zr 0.150 0.149 0.622
Zr 0.450 0.949 0.426
Zr 0.309 0.807 0.571
Zr 0.293 0.292 0.477
Zr 0.437 0.436 0.338
Zr 0.832 0.331 0.710
Zr 0.484 0.483 0.622
Zr 0.786 0.284 0.426
Zr 0.642 0.141 0.571
Zr 0.627 0.625 0.477
Zr 0.769 0.768 0.338
Zr 0.166 0.665 0.710
Zr 0.818 0.817 0.622
Zr 0.118 0.616 0.425
Zr 0.976 0.475 0.571
Tb has 12 or 13 neighbours at 3.18–3.73 Å; Nd has 12 or 13 neighbours at 3.21–3.74 Å; Zr has 11 or 12 neighbours at 3.07–3.48 Å.

VASP's OSZICAR for S194 at 2 GPa, and the stress from its OUTCAR, to which the script adds a correction for the finite basis (the Pulay stress):
       N       E                     dE             d eps       ncg     rms          rms(c)
DAV:   1    -0.117650008614E+04   -0.11765E+04   -0.22711E+02 19736   0.394E+01    0.456E+01
DAV:   2    -0.237108836704E+04   -0.11946E+04   -0.18410E+04 19848   0.808E+01    0.845E+01
DAV:   3    -0.110806035981E+04    0.12630E+04   -0.11697E+03 19048   0.854E+01    0.564E+01
DAV:   4    -0.968135708597E+03    0.13992E+03   -0.44215E+02 19808   0.346E+01    0.392E+01
DAV:   5    -0.976140957818E+03   -0.80052E+01   -0.20539E+02 20216   0.202E+01    0.290E+01
DAV:   6    -0.978459176542E+03   -0.23182E+01   -0.67482E+01 19792   0.107E+01    0.221E+01
DAV:   7    -0.975115867102E+03    0.33433E+01   -0.27179E+01 19408   0.694E+00    0.164E+01
DAV:   8    -0.971700623109E+03    0.34152E+01   -0.14017E+01 19336   0.573E+00    0.802E+00
DAV:   9    -0.973289436433E+03   -0.15888E+01   -0.45078E+00 16504   0.390E+00    0.667E+00
DAV:  10    -0.972223876594E+03    0.10656E+01   -0.20919E+00 19912   0.258E+00    0.491E+00
DAV:  11    -0.972286088567E+03   -0.62212E-01   -0.66943E-01 18096   0.151E+00    0.383E+00
DAV:  12    -0.972137012613E+03    0.14908E+00   -0.45848E-01 21088   0.121E+00    0.258E+00
DAV:  13    -0.972137224543E+03   -0.21193E-03   -0.21525E-01 18724   0.862E-01    0.135E+00
DAV:  14    -0.972147771306E+03   -0.10547E-01   -0.13640E-01 19832   0.707E-01    0.106E+00
DAV:  15    -0.972140305717E+03    0.74656E-02   -0.42127E-02 17420   0.526E-01    0.708E-01
DAV:  16    -0.972135868570E+03    0.44371E-02   -0.25060E-02 21048   0.328E-01    0.495E-01
DAV:  17    -0.972128756667E+03    0.71119E-02   -0.14865E-02 18564   0.267E-01    0.268E-01
DAV:  18    -0.972128967079E+03   -0.21041E-03   -0.73328E-03 19392   0.179E-01    0.226E-01
DAV:  19    -0.972128779306E+03    0.18777E-03   -0.18304E-03 17572   0.105E-01    0.171E-01
DAV:  20    -0.972128478541E+03    0.30076E-03   -0.15811E-03 21632   0.964E-02    0.888E-02
DAV:  21    -0.972128409936E+03    0.68605E-04   -0.41211E-04 18616   0.472E-02    0.651E-02
DAV:  22    -0.972128331308E+03    0.78628E-04   -0.27471E-04 19104   0.395E-02    0.354E-02
DAV:  23    -0.972128331465E+03   -0.15699E-06   -0.14924E-04 16364   0.282E-02    0.241E-02
DAV:  24    -0.972128331023E+03    0.44226E-06   -0.30365E-05 11880   0.166E-02
   1 F= -.97212833E+03 E0= -.97204077E+03  d E =-.175114E+00
  in kB      14.10887    15.67630    18.30610    -1.79582    -0.02773     0.07033
  external pressure =       16.03 kB  Pullay stress =        0.00 kB

Tb at 2 GPa, as DFT relaxed it:
P63/mmc; a 3.597, b 3.597, c 5.548, α 90.0, β 90.0, γ 120.0
Tb 2d 0.333 0.667 0.750
Tb has 12 neighbours at 3.47–3.60 Å.

VASP's OSZICAR for Tb at 2 GPa, and the stress from its OUTCAR, to which the script adds a correction for the finite basis (the Pulay stress):
       N       E                     dE             d eps       ncg     rms          rms(c)
DAV:   1    -0.619463772867E+02   -0.61946E+02   -0.62422E-01  3424   0.460E+00    0.288E+00
DAV:   2    -0.619478554168E+02   -0.14781E-02   -0.24401E-02  3776   0.945E-01    0.214E+00
DAV:   3    -0.619480539177E+02   -0.19850E-03   -0.17134E-02  3624   0.569E-01    0.111E+00
DAV:   4    -0.619471176083E+02    0.93631E-03   -0.24871E-03  3568   0.250E-01    0.584E-02
DAV:   5    -0.619470807164E+02    0.36892E-04   -0.32076E-04  3680   0.918E-02    0.226E-02
DAV:   6    -0.619470785606E+02    0.21558E-05   -0.91573E-06  3600   0.175E-02    0.544E-03
DAV:   7    -0.619470809246E+02   -0.23640E-05   -0.18806E-06  3576   0.701E-03    0.615E-03
DAV:   8    -0.619470810190E+02   -0.94431E-07   -0.11814E-07  1912   0.200E-03
   1 F= -.61947081E+02 E0= -.61940961E+02  d E =-.122408E-01
  in kB      16.29913    16.29913    12.41720     0.00000     0.00000    -0.00000
  external pressure =       15.01 kB  Pullay stress =        0.00 kB

Nd at 2 GPa, as DFT relaxed it:
P63/mmc; a 3.609, b 3.609, c 11.633, α 90.0, β 90.0, γ 120.0
Nd 2a 0.000 0.000 0.000
Nd 2c 0.333 0.667 0.250
Nd has 12 neighbours at 3.58–3.61 Å.

VASP's OSZICAR for Nd at 2 GPa, and the stress from its OUTCAR, to which the script adds a correction for the finite basis (the Pulay stress):
       N       E                     dE             d eps       ncg     rms          rms(c)
DAV:   1    -0.116727228645E+03   -0.11673E+03   -0.62354E-01  3344   0.417E+00    0.403E-01
DAV:   2    -0.116746018824E+03   -0.18790E-01   -0.17300E-01  4272   0.105E+00    0.623E-01
DAV:   3    -0.116746243381E+03   -0.22456E-03   -0.27203E-03  3744   0.189E-01    0.647E-01
DAV:   4    -0.116746878076E+03   -0.63469E-03   -0.77015E-03  3952   0.274E-01    0.532E-01
DAV:   5    -0.116746120341E+03    0.75773E-03   -0.42464E-03  3792   0.296E-01    0.258E-01
DAV:   6    -0.116745462450E+03    0.65789E-03   -0.12214E-03  4592   0.947E-02    0.167E-01
DAV:   7    -0.116745399973E+03    0.62477E-04   -0.76895E-04  4352   0.704E-02    0.816E-02
DAV:   8    -0.116745434628E+03   -0.34655E-04   -0.66318E-04  4800   0.691E-02    0.958E-03
DAV:   9    -0.116745455361E+03   -0.20732E-04   -0.33016E-05  3920   0.224E-02    0.790E-03
DAV:  10    -0.116745456803E+03   -0.14422E-05   -0.91127E-06  3584   0.782E-03    0.218E-03
DAV:  11    -0.116745457341E+03   -0.53855E-06   -0.90741E-07  2544   0.404E-03
   1 F= -.11674546E+03 E0= -.11673511E+03  d E =-.207015E-01
  in kB      22.96331    22.96331    20.53430    -0.00000     0.00000    -0.00000
  external pressure =       22.15 kB  Pullay stress =        0.00 kB

Zr at 2 GPa, as DFT relaxed it:
P6/mmm; a 4.989, b 4.989, c 3.136, α 90.0, β 90.0, γ 120.0
Zr 1b 0.000 0.000 0.500
Zr 2c 0.333 0.667 0.000
Zr has 11 or 14 neighbours at 2.88–3.28 Å.

VASP's OSZICAR for Zr at 2 GPa, and the stress from its OUTCAR, to which the script adds a correction for the finite basis (the Pulay stress):
       N       E                     dE             d eps       ncg     rms          rms(c)
DAV:   1    -0.731627608725E+02   -0.73163E+02   -0.32199E+00  4664   0.122E+01    0.194E+00
DAV:   2    -0.730895755427E+02    0.73185E-01   -0.89904E-01  6256   0.559E+00    0.129E+00
DAV:   3    -0.730320194769E+02    0.57556E-01   -0.23206E-01  5712   0.233E+00    0.528E-01
DAV:   4    -0.730328187910E+02   -0.79931E-03   -0.49198E-02  4672   0.156E+00    0.143E-01
DAV:   5    -0.730319876114E+02    0.83118E-03   -0.42733E-03  5344   0.430E-01    0.425E-02
DAV:   6    -0.730319663840E+02    0.21227E-04   -0.29772E-04  5272   0.135E-01    0.201E-02
DAV:   7    -0.730318810243E+02    0.85360E-04   -0.39050E-05  4848   0.435E-02    0.471E-03
DAV:   8    -0.730318921509E+02   -0.11127E-04   -0.37686E-06  5032   0.136E-02    0.114E-03
DAV:   9    -0.730319010739E+02   -0.89230E-05   -0.66185E-07  3304   0.593E-03    0.485E-04
DAV:  10    -0.730319034199E+02   -0.23460E-05   -0.85311E-08  3296   0.361E-03    0.289E-04
DAV:  11    -0.730319045166E+02   -0.10966E-05   -0.27014E-08  3248   0.166E-03    0.194E-04
DAV:  12    -0.730319049977E+02   -0.48116E-06   -0.10197E-08  3192   0.112E-03
   1 F= -.73031905E+02 E0= -.73024867E+02  d E =-.140769E-01
  in kB      13.80632    13.80632     5.96870     0.00000     0.00000     0.00000
  external pressure =       11.19 kB  Pullay stress =        0.00 kB
